# Fermi surface and conduction: Sc2Ti3Si3H30, polymorph S34

The nominal charges in Sc2Ti3Si3H30 are Sc +3, Ti +4, Si +4 and H -1.

The Fermi surface of state S34, which stands for 100% of the polymorph at 300 K (VASP, r²SCAN without spin polarisation or U; no spin–orbit coupling; BoltzTraP2; directions are Cartesian; ± is the change on a mesh twice as coarse)
| Quantity at 300 K | Value |
| --- | --- |
| Bands that are partly filled | 4 |
| The widest one's width (eV) | 2.25 |
| States per eV and atom | 0.100 ± 0.007 |
| Mean σ/τ (10¹⁹ S/(m s)) | 5.77 ± 0.09 |
| Unscreened plasma energy along (0.00, 0.00, 1.00) (eV) | under 0.01 |
| Unscreened plasma energy along (0.00, 1.00, 0.00) (eV) | 0.747 ± 0.014 |
| Unscreened plasma energy along (1.00, 0.00, 0.00) (eV) | 2.81 ± 0.03 |
| Root mean square speed (10⁶ m/s) | 0.34 |
| Resistivity times free path, for grains side by side (10⁻¹⁶ Ω m²) | 64.1 ± 0.7 |
| Seebeck coefficient with one time between collisions (μV/K) | +6.98 ± 0.07 |

Conditions
The crystal conducts over twenty times worse along (0.00, 0.00, 1.00) than across it, so band transport hardly applies that way. Two bands touch within 0.1 eV of the Fermi level. The Fourier series rounds that crossing, which tends to make the density of states too high and the speeds too low.

Wall time and hardware
VASP, r²SCAN, the density and the bands on the dense mesh, with their sums; 38 atoms; 3038 s on 16 CPUs (AMD EPYC)
